# Thermal expansion and heat capacity: Ba3Ta4Ga13, polymorph S2

Ba3Ta4Ga13 is treated as an alloy, with no charges.

Thermal expansion and heat capacity of polymorph S2, from harmonic phonons in the learned potential
| At 300 K | Value | Error bar | The bar covers |
| --- | --- | --- | --- |
| Volume expansion, first order (10⁻⁶/K) | 43.8 | ±3.7 | supercell, mesh and strain; the two theories |
| Volume expansion, quasi-harmonic over volume (10⁻⁶/K) | 47.5 | ±3.7 | the two theories; the fit's range |
| Grüneisen parameter, αBV/Cv | 1.53 | ±0.13 | supercell, mesh and strain; the two theories |
| Cp (J/(K mol of atoms)) | 24.59 | ±0.08 | supercell, mesh and strain; the expansion's bar |
| Vibrational entropy (J/(K mol of atoms)) | 40.33 | ±0.01 | supercell, mesh and strain |
| Static bulk modulus (GPa) | 66.1 | ±0.1 | supercell, mesh and strain |
| Bulk modulus, quasi-harmonic over volume (GPa) | 60.6 | ±0.6 | the fit's range |
| Cp (J/(g K)) | 0.241 | ±0.001 | supercell, mesh and strain; the expansion's bar |
| Debye temperature of the hot limit, from the mean square frequency (K) | 251 | not calculated | nothing |

Linear expansion of S2 at 300 K, to first order (10⁻⁶/K)
| Run | Along a | Along b | Along c | Least principal value | Middle | Greatest |
| --- | --- | --- | --- | --- | --- | --- |
| Main | 13.1 | 13.7 | 17.1 | 13.1 | 13.7 | 17.1 |
| Repeated with other settings | 13.3 | 12.2 | 18.1 | 12.2 | 13.3 | 18.1 |

Against temperature
| T (K) | Volume expansion, first order (10⁻⁶/K) | Volume expansion, quasi-harmonic over volume (10⁻⁶/K) | Cp, first order (J/(g K)) | Bulk modulus, quasi-harmonic over volume (GPa) |
| --- | --- | --- | --- | --- |
| 100 | 35.1 | 36.1 | 0.186 | 64.2 |
| 200 | 42.2 | 44.4 | 0.229 | 62.4 |
| 300 | 43.8 | 47.5 | 0.241 | 60.6 |
| 400 | 44.4 | 49.7 | 0.246 | 58.7 |
| 600 | 44.8 | 53.7 | 0.252 | 54.9 |
| 900 | 45.0 | 60.4 | 0.259 | 49.1 |

Sources of the error bar on the first-order volume expansion of S2, added in quadrature
| Source | Arithmetic | Change (10⁻⁶/K) |
| --- | --- | --- |
| supercell, mesh and strain | 43.62 − 43.81 | −0.19 |
| the two theories | 47.52 − 43.81 | 3.71 |

Limits and warnings
No bar covers anharmonicity beyond the quasi-harmonic level or the functional's error.
Values above room temperature assume that the phase survives. The electrons' heat capacity is left out.

Wall time and hardware
The relaxation and the phonons at rest, under strain and at each volume, with their tests, in the learned potential, for S2 (40 atoms in the cell): 131 s on one H100 and 20 CPU cores, both shared with up to five other calculations.
